# Local structure and the atoms' vibrations: NaCr3Cl8O, polymorph S22

The nominal charges in NaCr3Cl8O are Na +1, Cr +3, Cl -1 and O -2.

Local structure and the atoms' vibrations of polymorph S22: near contacts, from the learned potential's harmonic phonons
| Pair | Contacts in the primitive cell | Mean length (Å) | Static variance (Å²) | Thermal σ² at 20 K (Å²) | At 300 K | Range of lengths (Å) | Range of σ² at 300 K |
| --- | --- | --- | --- | --- | --- | --- | --- |
| Na–O | 2 | 2.212 | 0.0000 | 0.0049 | 0.0082 | 2.207 to 2.217 | 0.0080 to 0.0084 |
| Cl–O from 2.83 Å | 2 | 2.830 | 0.0000 | 0.0038 | 0.0059 | 2.830 to 2.830 | 0.0059 to 0.0059 |
| Cl–O from 3.06 Å | 12 | 3.138 | 0.0027 | 0.0052 | 0.0114 | 3.057 to 3.220 | 0.0110 to 0.0119 |
| Cr–O | 4 | 1.846 | 0.0000 | 0.0023 | 0.0026 | 1.838 to 1.854 | 0.0026 to 0.0027 |
| Na–Cl from 2.75 Å | 8 | 2.854 | 0.0051 | 0.0080 | 0.0279 | 2.747 to 2.978 | 0.0180 to 0.0428 |
| Na–Cl from 3.20 Å | 6 | 3.369 | 0.0156 | 0.0115 | 0.0525 | 3.203 to 3.566 | 0.0439 to 0.0624 |
| Cr–Cl | 32 | 2.366 | 0.0015 | 0.0027 | 0.0047 | 2.290 to 2.453 | 0.0035 to 0.0060 |

The atoms' vibrations in S22, where β is the reduced partition function ratio for a nominal isotope one unit heavier than the element's mean mass
| Element | Kinetic energy at 300 K (meV) | Mean force constant (N/m) | 1000 ln β per mass unit at 300 K | At 600 K |
| --- | --- | --- | --- | --- |
| O | 54.53 | 225 | 35.85 | 9.76 |
| Na | 40.63 | 35 | 2.99 | 0.76 |
| Cl | 42.33 | 103 | 3.77 | 0.96 |
| Cr | 44.72 | 259 | 4.34 | 1.13 |

Limits and warnings
The motion is harmonic, so the peaks are symmetric. These values have no error bar of their own.
The potential has no spins, so magnetic order, its heat capacity and its coupling to the lattice are left out.
For Na in S22 47% of the rms force isn't harmonic at 300 K, so that element's motion is rough from there.
No separate long-range electric term is added to the phonons, so the splitting of longitudinal from transverse optical modes is missing at Γ and rough near it.
A shell ends at the widest gap in its distances that begins within 1.35 times the shortest. For loose contacts a small change of structure can move that end far, so their counts and means can't be compared between polymorphs. The Cl–O contacts stop at 3.220 Å, and the next is at 3.647 Å.

Wall time and hardware
The phonons, the pair distributions and the neutron spectra together, in the learned potential, for S22 (26 atoms in the cell): 10 s on one H100 and 20 CPU cores, both shared with up to five other calculations.
